# Local structure and the atoms' vibrations: LiCrGaCuCl6, polymorph S5

The nominal charges in LiCrGaCuCl6 are Li +1, Cr +3, Ga +1, Cu +1 and Cl -1.

Local structure and the atoms' vibrations of polymorph S5: near contacts, from the learned potential's harmonic phonons
| Pair | Contacts in the primitive cell | Mean length (Å) | Static variance (Å²) | Thermal σ² at 20 K (Å²) | At 300 K | Range of lengths (Å) | Range of σ² at 300 K |
| --- | --- | --- | --- | --- | --- | --- | --- |
| Li–Cl | 12 | 2.559 | 0.0094 | 0.0134 | 0.0327 | 2.471 to 2.755 | 0.0224 to 0.0519 |
| Cr–Cl from 2.38 Å | 8 | 2.405 | 0.0002 | 0.0029 | 0.0055 | 2.385 to 2.427 | 0.0050 to 0.0063 |
| Cr–Cl from 2.66 Å | 4 | 2.747 | 0.0034 | 0.0053 | 0.0169 | 2.664 to 2.810 | 0.0126 to 0.0202 |
| Cu–Cl from 2.23 Å | 6 | 2.265 | 0.0004 | 0.0032 | 0.0077 | 2.230 to 2.294 | 0.0057 to 0.0092 |
| Cu–Cl from 2.84 Å | 1 | 2.836 | 0.0000 | 0.0135 | 0.1178 | 2.836 to 2.836 | 0.1178 to 0.1178 |
| Ga–Cl | 6 | 2.246 | 0.0001 | 0.0023 | 0.0037 | 2.233 to 2.264 | 0.0034 to 0.0041 |
| Ga–Ga | 1 | 2.396 | 0.0000 | 0.0017 | 0.0032 | 2.396 to 2.396 | 0.0032 to 0.0032 |

The atoms' vibrations in S5, where β is the reduced partition function ratio for a nominal isotope one unit heavier than the element's mean mass
| Element | Kinetic energy at 300 K (meV) | Mean force constant (N/m) | 1000 ln β per mass unit at 300 K | At 600 K |
| --- | --- | --- | --- | --- |
| Li | 43.11 | 24 | 21.09 | 5.38 |
| Cl | 41.66 | 83 | 3.06 | 0.78 |
| Cr | 42.05 | 139 | 2.39 | 0.61 |
| Cu | 39.92 | 59 | 0.68 | 0.17 |
| Ga | 42.28 | 201 | 1.92 | 0.49 |

Limits and warnings
The motion is harmonic, so the peaks are symmetric. These values have no error bar of their own.
The potential has no spins, so magnetic order, its heat capacity and its coupling to the lattice are left out.
In S5 41% of the rms force at 300 K isn't harmonic, so its values at that temperature and above are rough.
No separate long-range electric term is added to the phonons, so the splitting of longitudinal from transverse optical modes is missing at Γ and rough near it.

Wall time and hardware
The phonons, the pair distributions and the neutron spectra together, in the learned potential, for S5 (20 atoms in the cell): 23 s on one H100 and 20 CPU cores, both shared with up to five other calculations.
